# A search for the first reaction for S1: TiRe6Si2O18

Its self-consistent runs, the preliminary ones and those for corrections included. Energies and band edges depend on the cutoff and k-points, and different programs and functionals share no zero
| Program | Functional | Cutoff (eV) | Cell | Å³/atom | k-points | Energy (eV) | Pressure (GPa) | Largest force (eV/Å) |
| --- | --- | --- | --- | --- | --- | --- | --- | --- |
| VASP | r2scan+rvv10 (spin) | 500 | Re4O8 | 10.384 | 12 | −281.70602 |  | 0.0788 |
| VASP | r2scan+rvv10 | 600 | Re4O8 | 10.298 | 20 | −281.79584 | 0.060 | 0.0034 |
| VASP | r2scan+rvv10 (spin) | 500 | Re4O8 | 10.298 | 30 | −281.78414 |  | 0.0148 |
| VASP | r2scan+rvv10 | 500 | Re4O8 | 10.298 | 30 | −281.78414 |  | 0.0146 |
| VASP | r2scan+rvv10 (spin) | 500 | Re4O8 | 10.298 | 30 | −281.78413 |  | 0.0146 |
| VASP | r2scan+rvv10 (spin) | 500 | Re4O8 | 10.298 | 30 | −281.87657 |  | 0.1856 |
| VASP | r2scan+rvv10 (spin) | 500 | Re8O16 | 10.298 | 20 | −563.55415 |  | 0.0157 |
| VASP | r2scan+rvv10 | 500 | Re4O8 | 10.298 | 32 | −281.77643 |  | 0.0156 |
| VASP | r2scan+rvv10 (spin) | 500 | Re8O16 | 10.298 | 18 | −563.56925 |  | 0.0138 |
| VASP | r2scan+rvv10 (spin) | 600 | Re4O8 | 10.349 | 12 | −281.90241 | −0.031 | 0.0061 |
| VASP | r2scan+rvv10 (spin) | 600 | Re4O8 | 10.349 | 39 | −281.91360 | −0.166 | 0.0064 |
| VASP | r2scan+rvv10 (spin) | 500 | Si3O6 | 12.652 | 13 | −88.07432 |  | 0.0494 |
| VASP | r2scan+rvv10 | 600 | Si3O6 | 12.206 | 7 | −88.09408 | −0.076 | 0.0245 |
| VASP | r2scan+rvv10 | 600 | Si3O6 | 12.206 | 27 | −88.09413 | −0.070 | 0.0245 |
| VASP | r2scan+rvv10 (spin) | 500 | Ti4O8 | 10.222 | 16 | −146.40333 |  | 0.0331 |
| VASP | r2scan+rvv10 | 600 | Ti4O8 | 10.145 | 12 | −146.45188 | 0.024 | 0.0082 |
| VASP | r2scan+rvv10 | 600 | Ti4O8 | 10.145 | 39 | −146.45347 | 0.033 | 0.0082 |
| VASP | r2scan+rvv10 (spin) | 500 | Ti2O4 | 10.403 | 15 | −73.14892 |  | 0.0108 |
| VASP | r2scan+rvv10 | 600 | Ti2O4 | 10.331 | 12 | −73.17050 | 0.100 | 0.0048 |
| VASP | r2scan+rvv10 | 600 | Ti2O4 | 10.331 | 42 | −73.17343 | 0.074 | 0.0068 |
| VASP | r2scan+rvv10 | 600 | O1H2 | 650.000 | 1 | −15.06426 | −0.002 | 0.0012 |
| VASP | r2scan+rvv10 | 600 | O1H2 | 650.000 | 1 | −15.06427 | −0.002 | 0.0012 |
| VASP | r2scan+rvv10 (spin) | 500 | H24O12 | 7.553 | 6 | −189.25167 |  | 0.1471 |
| VASP | r2scan+rvv10 | 600 | H24O12 | 7.623 | 6 | −189.36414 | 0.038 | 0.0126 |
| VASP | r2scan+rvv10 | 600 | H24O12 | 7.623 | 16 | −189.36403 | −0.232 | 0.0126 |
| VASP | r2scan+rvv10 (spin) | 500 | H24O12 | 7.799 | 6 | −189.14530 |  | 0.1302 |
| VASP | r2scan+rvv10 | 600 | H24O12 | 7.701 | 6 | −189.29033 | 0.054 | 0.0072 |
| VASP | r2scan+rvv10 | 600 | H24O12 | 7.701 | 18 | −189.29000 | −0.189 | 0.0077 |
| VASP | r2scan+rvv10 (spin) | 500 | H8O4 | 6.227 | 12 | −63.04217 |  | 0.1829 |
| VASP | r2scan+rvv10 | 600 | H8O4 | 6.064 | 12 | −63.09340 | 0.126 | 0.0226 |
| VASP | r2scan+rvv10 | 600 | H8O4 | 6.064 | 40 | −63.09294 | −0.169 | 0.0225 |
| VASP | r2scan+rvv10 (spin) | 500 | Re2H6O10 | 11.967 | 14 | −210.49350 |  | 0.1362 |
| VASP | r2scan+rvv10 | 600 | Re2H6O10 | 11.055 | 14 | −210.60363 | −0.019 | 0.0315 |
| VASP | r2scan+rvv10 | 600 | Re2H6O10 | 11.055 | 51 | −210.60353 | −0.076 | 0.0324 |
| VASP | r2scan+rvv10 (spin) | 500 | Si4H4O10 | 12.415 | 9 | −148.35507 |  | 0.1113 |
| VASP | r2scan+rvv10 | 600 | Si4H4O10 | 12.088 | 7 | −148.42636 | −0.020 | 0.0044 |
| VASP | r2scan+rvv10 | 600 | Si4H4O10 | 12.088 | 31 | −148.42720 | −0.042 | 0.0064 |
| VASP | r2scan+rvv10 (spin) | 500 | Ti6H4O14 | 11.330 | 9 | −249.92325 |  | 0.1562 |
| VASP | r2scan+rvv10 | 600 | Ti6H4O14 | 11.163 | 6 | −250.02122 | 0.103 | 0.0261 |
| VASP | r2scan+rvv10 | 600 | Ti6H4O14 | 11.163 | 30 | −250.02175 | 0.091 | 0.0260 |
